# More states and competing phases in DFT: SrCuHg3Au2I12

DFT here is VASP in r²SCAN+rVV10.

Cu5I6, as DFT relaxed it:
C2; a 13.230, b 5.886, c 8.364, α 90.0, β 108.4, γ 90.0
Cu 4c 0.833 0.507 0.161
Cu 4c 0.665 0.001 0.327
Cu 2b 0.000 0.987 0.500
I 4c 0.662 0.742 0.080
I 4c 0.500 0.258 0.242
I 4c 0.834 0.252 0.416
Cu has 4 I at 2.55–2.61 Å.

The relaxation of Cu5I6 on the coarser k-mesh, printed by the script:
step   energy/eV  volume/Å³  force/(eV/Å)  pressure/GPa  cycles
   1  -201.08565    318.417        0.0383        -0.373      15
   2  -201.10289    312.091        0.0404        -0.122      15
   3  -201.09872    306.194        0.0071         0.656      14
   4  -201.10556     309.71         0.006         0.148      15
   5  -201.10481     308.94        0.0058         0.236      15

VASP's OSZICAR for Cu5I6, on the final 6×5×4 k-mesh:
       N       E                     dE             d eps       ncg     rms          rms(c)
DAV:   1    -0.201802647775E+03   -0.20180E+03   -0.70350E+00 13526   0.378E+01    0.904E+00
DAV:   2    -0.201388938096E+03    0.41371E+00   -0.70419E+00 11156   0.625E+01    0.667E+00
DAV:   3    -0.201103806728E+03    0.28513E+00   -0.15243E+00  9504   0.282E+01    0.223E+00
DAV:   4    -0.201121311919E+03   -0.17505E-01   -0.37801E-01 11126   0.881E+00    0.147E+00
DAV:   5    -0.201127164466E+03   -0.58525E-02   -0.73528E-02 10270   0.276E+00    0.698E-01
DAV:   6    -0.201127723874E+03   -0.55941E-03   -0.16081E-02 10042   0.290E+00    0.442E-01
DAV:   7    -0.201127149675E+03    0.57420E-03   -0.49120E-03  9781   0.164E+00    0.222E-01
DAV:   8    -0.201127240641E+03   -0.90966E-04   -0.22568E-03 12392   0.496E-01    0.743E-02
DAV:   9    -0.201127253174E+03   -0.12533E-04   -0.18406E-04 11986   0.217E-01    0.472E-02
DAV:  10    -0.201127257026E+03   -0.38524E-05   -0.34937E-05  9992   0.109E-01    0.137E-02
DAV:  11    -0.201127257757E+03   -0.73142E-06   -0.88833E-06  6116   0.396E-02
   1 F= -.20112726E+03 E0= -.20111541E+03  d E =-.237050E-01

Cu4I5, as DFT relaxed it:
I-4; a 9.273, b 9.273, c 5.856, α 90.0, β 90.0, γ 90.0
Cu 8g 0.898 0.205 0.244
I 2b 0.000 0.000 0.500
I 8g 0.808 0.403 0.511
Cu has 4 I at 2.55–2.59 Å.

The relaxation of Cu4I5 on the coarser k-mesh, printed by the script:
step   energy/eV  volume/Å³  force/(eV/Å)  pressure/GPa  cycles
   1  -165.81902    264.398        0.0363        -0.879       9
   2  -165.83482    259.145        0.0532         1.004      18
   3  -165.83473    260.255        0.0313        -0.266      12
   4  -165.83676    259.076        0.0231        -0.281      21
   5    -165.825     252.71        0.0909         0.877      13
   6  -165.82664    251.774        0.0098          0.63      21

VASP's OSZICAR for Cu4I5, on the final 7×5×5 k-mesh:
       N       E                     dE             d eps       ncg     rms          rms(c)
DAV:   1    -0.166115314835E+03   -0.16612E+03   -0.39176E+00 12416   0.185E+01    0.623E+00
DAV:   2    -0.165945186759E+03    0.17013E+00   -0.36387E+00 11416   0.332E+01    0.439E+00
DAV:   3    -0.165844907374E+03    0.10028E+00   -0.61572E-01 12208   0.121E+01    0.122E+00
DAV:   4    -0.165849544377E+03   -0.46370E-02   -0.51760E-02 15774   0.233E+00    0.448E-01
DAV:   5    -0.165847780516E+03    0.17639E-02   -0.10672E-02 12106   0.156E+00    0.165E-01
DAV:   6    -0.165847917296E+03   -0.13678E-03   -0.10470E-03 12144   0.189E-01    0.892E-02
DAV:   7    -0.165847914622E+03    0.26734E-05   -0.40530E-05 14258   0.490E-02    0.393E-02
DAV:   8    -0.165847914125E+03    0.49787E-06   -0.30954E-05 11370   0.677E-02    0.242E-02
DAV:   9    -0.165847914501E+03   -0.37628E-06   -0.28404E-06  5808   0.123E-02
   1 F= -.16584791E+03 E0= -.16583699E+03  d E =-.218578E-01

CuI, as DFT relaxed it:
F-43m; a 5.984, b 5.984, c 5.984, α 90.0, β 90.0, γ 90.0
Cu 4a 0.000 0.000 0.000
I 4c 0.250 0.250 0.250
Cu has 4 I at 2.59 Å.

The relaxation of CuI on the coarser k-mesh, printed by the script:
step  energy/eV  volume/Å³  force/(eV/Å)  pressure/GPa  cycles
   1  -35.21668      54.25             0        -0.625       8
   2  -35.21744     53.173             0         0.251      11
   3  -35.21813     53.573             0        -0.071      11

VASP's OSZICAR for CuI, on the final 7×7×7 k-mesh:
       N       E                     dE             d eps       ncg     rms          rms(c)
DAV:   1    -0.353660452783E+02   -0.35366E+02   -0.15287E+00  1536   0.102E+01    0.426E+00
DAV:   2    -0.352813485248E+02    0.84697E-01   -0.21625E+00  1776   0.159E+01    0.263E+00
DAV:   3    -0.352251608795E+02    0.56188E-01   -0.43620E-01  1728   0.582E+00    0.629E-01
DAV:   4    -0.352254847533E+02   -0.32387E-03   -0.75972E-03  1696   0.671E-01    0.438E-01
DAV:   5    -0.352255708155E+02   -0.86062E-04   -0.44478E-04  1728   0.873E-02    0.798E-02
DAV:   6    -0.352255583755E+02    0.12440E-04   -0.70327E-05  1824   0.758E-02    0.126E-02
DAV:   7    -0.352255598413E+02   -0.14659E-05   -0.35249E-06  1744   0.832E-03    0.641E-03
DAV:   8    -0.352255596888E+02    0.15255E-06   -0.11685E-06  1632   0.104E-02
   1 F= -.35225560E+02 E0= -.35225560E+02  d E =-.160421E-21

Cu3I4, as DFT relaxed it:
P-43m; a 5.887, b 5.887, c 5.887, α 90.0, β 90.0, γ 90.0
Cu 3d 0.000 0.000 0.500
I 4e 0.744 0.256 0.744
Cu has 4 I at 2.57 Å.

The relaxation of Cu3I4 on the coarser k-mesh, printed by the script:
step   energy/eV  volume/Å³  force/(eV/Å)  pressure/GPa  cycles
   1  -130.53468    208.903        0.0394        -0.862      10
   2  -130.54547    204.753        0.0436        -0.208      15
   3  -130.54702    204.232        0.0066         -0.08      14
   4  -130.54666    203.695         0.005         0.114      14
   5  -130.54696    204.019        0.0005        -0.028      15

VASP's OSZICAR for Cu3I4, on the final 6×6×6 k-mesh:
       N       E                     dE             d eps       ncg     rms          rms(c)
DAV:   1    -0.130785783955E+03   -0.13079E+03   -0.31794E+00  2416   0.184E+01    0.555E+00
DAV:   2    -0.130654180520E+03    0.13160E+00   -0.30547E+00  2304   0.344E+01    0.422E+00
DAV:   3    -0.130548096878E+03    0.10608E+00   -0.52748E-01  2452   0.126E+01    0.105E+00
DAV:   4    -0.130551558267E+03   -0.34614E-02   -0.36387E-02  2964   0.221E+00    0.374E-01
DAV:   5    -0.130550419279E+03    0.11390E-02   -0.64661E-03  2424   0.137E+00    0.112E-01
DAV:   6    -0.130550487558E+03   -0.68279E-04   -0.54419E-04  2304   0.147E-01    0.739E-02
DAV:   7    -0.130550485426E+03    0.21323E-05   -0.12247E-05  2292   0.300E-02    0.398E-02
DAV:   8    -0.130550478879E+03    0.65469E-05   -0.38667E-05  2288   0.107E-01    0.675E-03
DAV:   9    -0.130550479921E+03   -0.10421E-05   -0.57714E-06  1484   0.165E-02
   1 F= -.13055048E+03 E0= -.13053840E+03  d E =-.241647E-01

HgI3, as DFT relaxed it:
C2; a 12.521, b 6.897, c 8.559, α 90.0, β 118.1, γ 90.0
Hg 4c 0.187 0.003 0.582
I 2b 0.000 0.730 0.500
I 4c 0.391 0.757 0.710
I 4c 0.237 0.264 0.866
I 2a 0.000 0.757 0.000
Hg has 4 I at 2.82–2.85 Å; I–I contacts of 2.93 Å.

The relaxation of HgI3 on the coarser k-mesh, printed by the script:
step   energy/eV  volume/Å³  force/(eV/Å)  pressure/GPa  cycles
   1  -245.19767    376.743        0.0469        -0.525      10
   2  -245.22456    369.247        0.0456        -0.443      11
   3  -245.26696    358.074        0.0417        -0.344      12
   4  -245.30292    348.486        0.0474        -0.246      12
   5  -245.33305    339.511        0.0643        -0.149      12
   6  -245.35333    330.163        0.0616        -0.023      12
   7   -245.3563    323.824        0.0254         0.068      11
   8  -245.35747    326.051        0.0094         0.012      14

VASP's OSZICAR for HgI3, on the final 4×4×3 k-mesh:
       N       E                     dE             d eps       ncg     rms          rms(c)
DAV:   1    -0.245378121790E+03   -0.24538E+03   -0.16892E+00  2892   0.106E+01    0.260E+00
DAV:   2    -0.245362292071E+03    0.15830E-01   -0.14908E-01  4352   0.306E+00    0.211E+00
DAV:   3    -0.245356858311E+03    0.54338E-02   -0.22163E-02  4150   0.825E-01    0.118E+00
DAV:   4    -0.245356675089E+03    0.18322E-03   -0.84663E-03  3816   0.550E-01    0.447E-01
DAV:   5    -0.245356470505E+03    0.20458E-03   -0.15462E-03  3490   0.232E-01    0.315E-01
DAV:   6    -0.245356464227E+03    0.62780E-05   -0.19217E-04  3568   0.685E-02    0.148E-01
DAV:   7    -0.245356453186E+03    0.11041E-04   -0.56876E-05  3600   0.519E-02    0.728E-02
DAV:   8    -0.245356453876E+03   -0.69067E-06   -0.18504E-05  3152   0.204E-02
   1 F= -.24535645E+03 E0= -.24535645E+03  d E =-.278074E-18
